# The filling of voids for S1: K3CrB2O6

Its self-consistent runs, the preliminary ones and those for corrections included. Energies and band edges depend on the cutoff and k-points, and different programs and functionals share no zero
| Program | Functional | Cutoff (eV) | Cell | Å³/atom | k-points | Energy (eV) | Pressure (GPa) | Largest force (eV/Å) |
| --- | --- | --- | --- | --- | --- | --- | --- | --- |
| VASP | r2scan+rvv10 (spin) | 600 | K6Cr2B4O12 | 13.276 | 7 | −237.78893 | 0.009 | 0.0055 |
| VASP | r2scan+rvv10 (spin) | 500 | K6Cr2B4O12Li2 | 13.347 | 10 | −245.78470 |  | 1.3428 |
| VASP | r2scan+rvv10 (spin) | 600 | K6Cr2B4O12Li2 | 13.302 | 7 | −246.34240 | −0.018 | 0.0172 |
| VASP | r2scan+rvv10 (spin) | 500 | K6Cr2B4O12Li2 | 13.334 | 8 | −245.72819 |  | 1.2166 |
| VASP | r2scan+rvv10 (spin) | 600 | K6Cr2B4O12Li2 | 13.292 | 6 | −246.32654 | 0.002 | 0.0178 |
| VASP | r2scan+rvv10 (spin) | 500 | K6Cr2B4O12Li2 | 13.008 | 8 | −245.25725 |  | 2.3224 |
| VASP | r2scan+rvv10 (spin) | 600 | K6Cr2B4O12Li2 | 13.050 | 7 | −246.03277 | 0.033 | 0.0349 |
| VASP | r2scan+rvv10 (spin) | 500 | K6Cr2B4O12Li2 | 13.292 | 8 | −246.28047 |  | 0.0280 |
| VASP | r2scan+rvv10 (spin) | 600 | K6Cr2B4O12Li2 | 13.290 | 8 | −246.32686 | 0.001 | 0.0064 |
| VASP | r2scan+rvv10 | 500 | K6Cr2B4O12Li2 | 13.290 | 8 | −240.23836 |  | 0.7374 |
| VASP | r2scan+rvv10 (spin) | 500 | K6Cr2B4O12Li2 | 13.290 | 8 | −246.28080 |  | 0.0230 |
| VASP | r2scan+rvv10 (spin) | 500 | K6Cr2B4O12Li2 | 13.290 | 8 | −246.27942 |  | 0.0299 |
| VASP | r2scan+rvv10 (spin) | 600 | K6Cr2B4O12Li2 | 13.290 | 24 | −246.32676 | −0.010 | 0.0072 |
| VASP | r2scan+rvv10 (spin) | 600 | K6Cr2B4O12Li2 | 13.290 | 24 | −246.32533 | −0.011 | 0.0161 |
| VASP | r2scan+rvv10 (spin) | 500 | Cr4B4 | 8.205 | 18 | −98.64428 |  | 0.0348 |
| VASP | r2scan+rvv10 (spin) | 600 | Cr4B4 | 8.168 | 21 | −98.76624 | 0.008 | 0.0080 |
| VASP | r2scan+rvv10 (spin) | 600 | Cr4B4 | 8.168 | 21 | −98.76628 | 0.004 | 0.0115 |
| VASP | r2scan+rvv10 (spin) | 500 | Cr4B4 | 8.168 | 51 | −98.66916 |  | 0.0447 |
| VASP | r2scan+rvv10 | 500 | Cr4B4 | 8.168 | 51 | −98.66916 |  | 0.0501 |
| VASP | r2scan+rvv10 (spin) | 500 | Cr4B4 | 8.168 | 51 | −98.66916 |  | 0.0474 |
| VASP | r2scan+rvv10 (spin) | 500 | Cr4B4 | 8.168 | 51 | −98.66916 |  | 0.0467 |
| VASP | r2scan+rvv10 (spin) | 500 | Cr4B4 | 8.168 | 51 | −98.66916 |  | 0.0475 |
| VASP | r2scan+rvv10 (spin) | 500 | Cr4B4 | 9.321 | 45 | −97.53303 |  | 0.5866 |
| VASP | r2scan+rvv10 (spin) | 500 | Cr4B4 | 9.321 | 45 | −97.64219 |  | 0.2958 |
| VASP | r2scan+rvv10 (spin) | 500 | Cr4B4 | 9.321 | 45 | −97.60262 |  | 0.3158 |
| VASP | r2scan+rvv10 (spin) | 600 | Cr4B4 | 8.184 | 18 | −98.71949 | −0.311 | 0.0201 |
| VASP | r2scan+rvv10 (spin) | 600 | Cr4B4 | 8.184 | 18 | −98.71951 | −0.301 | 0.0158 |
| VASP | r2scan+rvv10 (spin) | 600 | Cr4B4 | 8.187 | 18 | −98.72059 | −0.251 | 0.0047 |
| VASP | r2scan+rvv10 (spin) | 600 | Cr4B4 | 8.186 | 18 | −98.72075 | −0.317 | 0.0088 |
| VASP | r2scan+rvv10 | 600 | Cr4B4 | 8.168 | 72 | −98.73951 | 0.139 | 0.0210 |
| VASP | r2scan+rvv10 (spin) | 500 | K8B4O10 | 15.237 | 8 | −202.26696 |  | 0.0959 |
| VASP | r2scan+rvv10 | 600 | K8B4O10 | 14.859 | 6 | −202.33185 | 0.004 | 0.0274 |
| VASP | r2scan+rvv10 | 600 | K8B4O10 | 14.859 | 24 | −202.33221 | −0.004 | 0.0273 |
| VASP | r2scan+rvv10 (spin) | 500 | K6B6O12 | 14.205 | 6 | −221.92091 |  | 0.1234 |
| VASP | r2scan+rvv10 | 600 | K6B6O12 | 13.740 | 6 | −221.97151 | 0.033 | 0.0063 |
| VASP | r2scan+rvv10 | 600 | K6B6O12 | 13.740 | 14 | −221.97269 | 0.030 | 0.0065 |
| VASP | r2scan+rvv10 (spin) | 500 | Li1Cr1O2 | 8.765 | 28 | −41.91269 |  | 0.0961 |
| VASP | r2scan+rvv10 (spin) | 600 | Li1Cr1O2 | 8.690 | 16 | −41.92983 | −0.056 | 0.0001 |
| VASP | r2scan+rvv10 | 500 | Li1Cr1O2 | 8.690 | 16 | −39.85148 |  | 0.3866 |
| VASP | r2scan+rvv10 (spin) | 500 | Li1Cr1O2 | 8.690 | 16 | −41.91296 |  | 0.0290 |
| VASP | r2scan+rvv10 (spin) | 500 | Li2Cr2O4 | 8.690 | 31 | −83.92947 |  | 0.2099 |
| VASP | r2scan+rvv10 (spin) | 500 | Li1Cr1O2 | 8.690 | 28 | −41.91355 |  | 0.0294 |
| VASP | r2scan+rvv10 (spin) | 500 | Li2Cr2O4 | 8.690 | 14 | −83.83060 |  | 0.0200 |
| VASP | r2scan+rvv10 (spin) | 500 | Li2Cr2O4 | 8.690 | 20 | −83.92643 |  | 0.2106 |
| VASP | r2scan+rvv10 (spin) | 500 | Li4Cr4O8 | 8.690 | 21 | −167.86086 |  | 0.2120 |
| VASP | r2scan+rvv10 (spin) | 500 | Li1Cr1O2 | 8.690 | 35 | −41.91367 |  | 0.0279 |
| VASP | r2scan+rvv10 (spin) | 600 | Li4Cr4O8 | 8.585 | 13 | −167.98504 | −0.006 | 0.0020 |
| VASP | r2scan+rvv10 (spin) | 500 | K4Li2B2O6 | 13.506 | 12 | −121.67273 |  | 0.0863 |
| VASP | r2scan+rvv10 | 600 | K4Li2B2O6 | 13.225 | 8 | −121.70231 | 0.012 | 0.0134 |
| VASP | r2scan+rvv10 | 600 | K4Li2B2O6 | 13.225 | 42 | −121.70255 | 0.005 | 0.0128 |
| VASP | r2scan+rvv10 (spin) | 600 | K6Cr2B4O12Li2 | 13.290 | 24 | −246.32676 | −0.030 | 0.0095 |
